# Fermi surface and conduction: Cs7K6Rb7Tl7N9, polymorph F1

The nominal charges in Cs7K6Rb7Tl7N9 are Cs +1, K +1, Rb +1, Tl +1 and N -3.

The Fermi surface of state F1-557, which stands for 26% of the polymorph at 300 K (VASP, r²SCAN without spin polarisation or U; no spin–orbit coupling; BoltzTraP2; directions are Cartesian; ± is the change on a mesh twice as coarse)
| Quantity at 300 K | Value |
| --- | --- |
| Bands that are partly filled | 5 |
| The widest one's width (eV) | 0.42 |
| States per eV and atom | 0.50 ± 0.04 |
| Mean σ/τ (10¹⁹ S/(m s)) | 2.1 ± 0.8 |
| Unscreened plasma energy along (−0.01, 0.01, 1.00) (eV) | 0.27 ± 0.12 |
| Unscreened plasma energy along (0.93, −0.37, 0.01) (eV) | 1.08 ± 0.24 |
| Unscreened plasma energy along (0.37, 0.93, 0.00) (eV) | 1.34 ± 0.28 |
| Root mean square speed (10⁶ m/s) | 0.19 |
| Resistivity times free path, for grains side by side (10⁻¹⁶ Ω m²) | 102 ± 21 |
| Seebeck coefficient with one time between collisions (μV/K) | +6.1 ± 2.7 |

Conditions
With the bands that adjoin them, those at the Fermi level span at least 1.7 eV. A large cell folds its bands, so one band's width doesn't show that the electrons are localised. Two bands touch within 0.1 eV of the Fermi level. The Fourier series rounds that crossing, which tends to make the density of states too high and the speeds too low. Spin–orbit coupling, which is strong on Tl, may split bands and reshape the sheets.

Wall time and hardware
VASP, r²SCAN, the density and the bands on the dense mesh, with their sums; 36 atoms; 11280 s on 60 CPUs (AMD EPYC)
